# Thermal conductivity of the lattice: PtPb3Cl10, polymorph S39

The nominal charges in PtPb3Cl10 are Pt +4, Pb +2 and Cl -1.

Thermal conductivity of the lattice of polymorph S39, from three-phonon and isotope scattering in the learned potential (phono3py, relaxation times, with the terms between branches)
| T (K) | Mean over directions (W/(m K)) | Share from coherence between branches |
| --- | --- | --- |
| 100 | 0.312 | 67% |
| 200 | 0.323 | 83% |
| 300 | 0.325 | 88% |
| 600 | 0.324 | 94% |
| 900 | 0.322 | 96% |

At 300 K, in W/(m K)
| Mean | Error bar | Along a | Along b | Along c | Mean with 30 nm grains |
| --- | --- | --- | --- | --- | --- |
| 0.325 | ±0.006 | 0.298 | 0.377 | 0.304 | 0.323 |

Sources of the error bar of S39, added in quadrature
| Source | Arithmetic | Change (W/(m K)) |
| --- | --- | --- |
| Mesh, carried on to an endless one | (0.325 − 0.323)/(∛(60/24) − 1) | 0.006 |
| Range of the constants | 0.321 − 0.323 | −0.002 |

Diffusivity κ/C and effusivity √(κC) of S39, from the mean conductivity and the harmonic heat capacity
| T (K) | κ (W/(m K)) | C (MJ/(m³ K)) | Diffusivity (mm²/s) | Effusivity (W √s/(m² K)) |
| --- | --- | --- | --- | --- |
| 100 | 0.312 | 1.11 | 0.281 | 590 |
| 300 | 0.325 | 1.52 | 0.214 | 700 |
| 600 | 0.324 | 1.58 | 0.205 | 720 |

The modes of S39 at 300 K, with medians weighted by the heat carried as particles
| Median frequency (THz) | Speed (km/s) | Lifetime (ps) | Mean free path (nm) |
| --- | --- | --- | --- |
| 1.1 | 0.60 | 0.80 | 0.39 |

Anharmonicity of S39
| T (K) | Width ÷ frequency, capped at 100%, mean by heat capacity | Heat capacity in overdamped modes | Anharmonic share of the rms force |
| --- | --- | --- | --- |
| 100 | 4.9% | 0.0% | 20% |
| 300 | 12.6% | 0.5% | 40% |
| 600 | 24.0% | 1.1% | 75% |

Limits and warnings
The bar is the mean's alone, and covers the mesh and the range of the third-order constants, but those constants weren't tested against DFT for S39. It doesn't cover the harmonic supercell's size, four-phonon scattering, the shift of frequencies with temperature or defects, which may matter more.
The formula for the coherence counts beating within one layer, chain or molecular unit as flow, even where no force joins that unit to the next. So it can overstate the conductivity across weak bonds, and with it the mean, which the bar doesn't cover.
In S39 the modes' widths at 300 K average 13% of their frequencies, counting none as over 100%, and modes wider than their frequency hold 0.5% of the heat capacity. The theory takes the widths to be small, so the value is far rougher than its bar.
With the force constants interpolated between the supercell's own wave vectors, S39 has imaginary modes down to 0.16i THz, which are left out of any sum that meets them. At q = (3/8, 1/8, 1/4) in the conventional cell's reciprocal axes, interpolation gives 0.16i THz, and a supercell that holds that wave vector gives 0.31 THz. So that mode is an artefact of the interpolation.
In S39 40% of the rms force at 300 K isn't harmonic, so its values at that temperature and above are rough.
No separate long-range electric term is added to the phonons, so the splitting of longitudinal from transverse optical modes is missing at Γ and rough near it.
The values are for a perfect crystal, and assume that the phase survives at each temperature.

Wall time and hardware
The test of anharmonicity, the third-order constants and phono3py's three runs, in the learned potential, for S39 (56 atoms in the cell): 1,059 s on one H100 and 20 CPU cores, both shared with up to five other calculations.






Further known sources of error: the Lorentzian lines, which overstate the terms between branches.